# Powder patterns and thermal motion: NaFeCuO2, polymorph S61

DFT here is VASP in r²SCAN+rVV10.

The nominal charges in NaFeCuO2 are Na +1, Fe +2, Cu +1 and O -2.

Conventional cell of polymorph S61 in DFT, without thermal expansion
| Space group | a (Å) | b | c | α (°) | β | γ |
| --- | --- | --- | --- | --- | --- | --- |
| Pm | 14.697 | 2.996 | 15.517 | 90.0 | 100.8 | 90.0 |

Its highest X-ray peaks from 2θ = 3.1° to 70°, simulated for a wavelength of 1.5406 Å and lines 0.12° wide, each given by the reflection that adds the most at its top, and how far the learned potential's own cell would shift that
| h k l | d (Å) | 2θ (°) | Peak's height (highest = 100) | Shift in 2θ (°) |
| --- | --- | --- | --- | --- |
| 0 0 1 | 15.240 | 5.79 | 100 | −0.03 |
| 1 0 0 | 14.435 | 6.12 | 54 | −0.03 |
| 1 0 −1 | 11.629 | 7.60 | 49 | −0.03 |
| 3 0 0 | 4.812 | 18.42 | 29 | −0.09 |
| 3 1 −3 | 2.370 | 37.93 | 29 | −0.16 |
| 3 1 3 | 2.189 | 41.21 | 83 | −0.18 |

Limits and warnings
Texture, absorption, anomalous scattering and diffuse scattering are left out.
No thermal factors or expansion could be calculated for S61, since too many of its interpolated phonons in the learned potential are imaginary.
The neutron pattern is the nuclei's alone, with no magnetic lines.
Fluorescence from Fe would raise the background at this wavelength (copper Kα₁).

Further known sources of error: a numerical error that none of the above covers.
